# Thermodynamic integration for F1-1: KRb3Ca6Au2F18

Its self-consistent runs, the preliminary ones and those for corrections included. Energies and band edges depend on the cutoff and k-points, and different programs and functionals share no zero
| Program | Functional | Cutoff (eV) | Cell | Å³/atom | k-points | Energy (eV) | Pressure (GPa) | Largest force (eV/Å) |
| --- | --- | --- | --- | --- | --- | --- | --- | --- |
| VASP | r2scan+rvv10 | 600 | Rb6K2Ca12Au4F36 | 16.054 | 7 | −755.57142 | −0.133 | 0.0312 |
| VASP | r2scan+rvv10 | 600 | Rb12K4Ca24Au8F72 | 19.466 | 2 | −1480.28424 | −1.519 | 2.5486 |
| VASP | r2scan+rvv10 | 600 | Rb12K4Ca24Au8F72 | 19.583 | 3 | −1470.92595 | −0.966 | 3.8471 |
| VASP | r2scan+rvv10 | 600 | Rb12K4Ca24Au8F72 | 23.465 | 2 | −1446.50371 | −2.671 | 4.3703 |
| VASP | r2scan+rvv10 | 600 | Rb12K4Ca24Au8F72 | 16.339 | 3 | −1505.29156 | −0.269 | 1.4636 |
| VASP | r2scan+rvv10 | 600 | Rb12K4Ca24Au8F72 | 23.362 | 3 | −1451.40576 | −1.868 | 3.7600 |
| VASP | r2scan+rvv10 | 600 | Rb12K4Ca24Au8F72 | 18.783 | 2 | −1481.36843 | −1.654 | 3.6567 |
| VASP | r2scan+rvv10 | 600 | Rb12K4Ca24Au8F72 | 17.095 | 3 | −1497.51544 | −0.456 | 2.5277 |
| VASP | r2scan+rvv10 | 600 | Rb12K4Ca24Au8F72 | 23.141 | 2 | −1457.23309 | −1.296 | 5.1349 |
| VASP | r2scan+rvv10 | 600 | Rb12K4Ca24Au8F72 | 17.790 | 3 | −1495.53045 | −2.272 | 2.2456 |
| VASP | r2scan+rvv10 | 600 | Rb12K4Ca24Au8F72 | 16.760 | 2 | −1504.32758 | −0.998 | 1.5281 |
| VASP | r2scan+rvv10 | 600 | Rb12K4Ca24Au8F72 | 16.927 | 3 | −1500.25787 | −1.692 | 2.2608 |
| VASP | r2scan+rvv10 | 600 | Rb12K4Ca24Au8F72 | 25.180 | 2 | −1443.90397 | −1.647 | 5.5168 |
